# Inelastic neutron scattering: LiAgH2O2, polymorph S3

The nominal charges in LiAgH2O2 are Li +1, Ag +1, H +1 and O -2.

Inelastic neutron scattering of polymorph S3: peaks of a powder's coherent one-phonon spectrum at 20 K, from the learned potential's phonons, averaged over Q from 2 to 10 1/Å
A peak is a bin, 1.29 meV wide, that stands over three combined standard errors above the dip between it and any higher one. The search starts after the first bin that lies wholly above 0.1 THz, and at most the ten highest are listed.
| Energy (meV) | THz | S (fm² per meV and atom) | Standard error of S over ten batches of directions |
| --- | --- | --- | --- |
| 5.8 | 1.41 | 0.1040 | ±0.0038 |
| 8.4 | 2.03 | 0.1210 | ±0.0031 |
| 11.0 | 2.65 | 0.1081 | ±0.0022 |
| 20.0 | 4.84 | 0.0676 | ±0.0030 |
| 31.6 | 7.65 | 0.0482 | ±0.0014 |
| 38.1 | 9.21 | 0.0423 | ±0.0016 |
| 61.3 | 14.83 | 0.0481 | ±0.0007 |
| 107.8 | 26.08 | 0.0316 | ±0.0008 |
| 127.2 | 30.76 | 0.0488 | ±0.0010 |
| 451.4 | 109.15 | 0.0451 | ±0.0011 |

Limits and warnings
The bars cover the sampling alone. Incoherent scattering, absorption, scattering by several phonons and the modes' widths are left out, as is which Q and E an instrument can reach.
In S3 49% of the rms force at 100 K isn't harmonic, so its values at that temperature and above are rough.
No separate long-range electric term is added to the phonons, so the splitting of longitudinal from transverse optical modes is missing at Γ and rough near it.
Ordinary hydrogen scatters mostly incoherently, so a measured spectrum would follow its own motion instead.

Wall time and hardware
The phonons, the pair distributions and the neutron spectra together, in the learned potential, for S3 (24 atoms in the cell): 22 s on one H100 and 20 CPU cores, both shared with up to five other calculations.
